# Phonons of S12 in DFT: CaTi2V4O15

Calculated with VASP (r²SCAN+rVV10) and phonopy.

## The displacements

| Run | Atom | Displacement (Å) | Energy above the undisplaced cell (meV) | Restoring force over displacement (eV/Å²) | Electronic steps |
| --- | --- | --- | --- | --- | --- |
| 1 | O 1 | 0.0090 −0.0102 −0.0147 | 0.91 | 5.461 | 13 |
| 2 | O 1 | 0.0090 0.0102 −0.0147 | 5.07 | 23.379 | 13 |
| 3 | O 1 | 0.0161 0.0000 0.0119 | 3.08 | 14.378 | 13 |
| 4 | O 5 | 0.0090 −0.0102 −0.0147 | 4.09 | 21.602 | 13 |
| 5 | O 5 | 0.0090 0.0102 −0.0147 | 6.70 | 35.437 | 13 |
| 6 | O 5 | 0.0161 0.0000 0.0119 | 1.96 | 10.603 | 13 |
| 7 | O 13 | 0.0090 −0.0102 −0.0147 | 4.57 | 22.681 | 13 |
| 8 | O 13 | 0.0090 0.0102 −0.0147 | 3.98 | 18.842 | 13 |
| 9 | O 13 | 0.0161 0.0000 0.0119 | 2.79 | 12.909 | 13 |
| 10 | O 21 | 0.0090 −0.0102 −0.0147 | 1.53 | 5.337 | 13 |
| 11 | O 21 | 0.0090 0.0102 −0.0147 | 3.61 | 19.648 | 13 |
| 12 | O 21 | 0.0161 0.0000 0.0119 | 2.25 | 11.748 | 13 |
| 13 | O 25 | 0.0090 −0.0102 −0.0147 | 3.85 | 19.408 | 13 |
| 14 | O 25 | 0.0161 0.0000 0.0119 | 2.10 | 10.490 | 13 |
| 15 | O 33 | 0.0090 −0.0102 −0.0147 | 1.57 | 7.861 | 13 |
| 16 | O 33 | 0.0090 0.0102 −0.0147 | 1.37 | 7.392 | 13 |
| 17 | O 33 | 0.0161 0.0000 0.0119 | 6.74 | 33.229 | 13 |
| 18 | O 41 | 0.0090 −0.0102 −0.0147 | 3.60 | 15.987 | 13 |
| 19 | O 41 | 0.0090 0.0102 −0.0147 | 1.22 | 5.943 | 13 |
| 20 | O 41 | 0.0161 0.0000 0.0119 | 3.31 | 17.583 | 13 |
| 21 | O 45 | 0.0090 −0.0102 −0.0147 | 1.95 | 12.231 | 13 |
| 22 | O 45 | 0.0090 0.0102 −0.0147 | 2.60 | 12.111 | 13 |
| 23 | O 45 | 0.0161 0.0000 0.0119 | 2.50 | 11.025 | 13 |
| 24 | Ca 61 | 0.0090 −0.0102 −0.0147 | 1.82 | 7.969 | 13 |
| 25 | Ca 61 | 0.0161 0.0000 0.0119 | 1.38 | 6.896 | 13 |
| 26 | Ti 65 | 0.0090 −0.0102 −0.0147 | 4.23 | 22.031 | 13 |
| 27 | Ti 65 | 0.0090 0.0102 −0.0147 | 4.26 | 20.834 | 13 |
| 28 | Ti 65 | 0.0161 0.0000 0.0119 | 4.36 | 19.533 | 13 |
| 29 | V 73 | 0.0090 −0.0102 −0.0147 | 11.57 | 56.785 | 13 |
| 30 | V 73 | 0.0090 0.0102 −0.0147 | 10.22 | 49.527 | 13 |
| 31 | V 73 | 0.0161 0.0000 0.0119 | 8.54 | 42.410 | 13 |
| 32 | V 77 | 0.0090 −0.0102 −0.0147 | 9.29 | 45.343 | 13 |
| 33 | V 77 | 0.0090 0.0102 −0.0147 | 9.03 | 45.082 | 13 |
| 34 | V 77 | 0.0161 0.0000 0.0119 | 10.27 | 51.363 | 13 |
| 35 | O 1 | −0.0090 0.0102 0.0147 | 1.33 | 5.655 | 13 |
| 36 | O 1 | −0.0090 −0.0102 0.0147 | 4.04 | 22.144 | 13 |
| 37 | O 1 | −0.0161 −0.0000 −0.0119 | 2.73 | 14.655 | 13 |
| 38 | O 5 | −0.0090 0.0102 0.0147 | 4.74 | 22.517 | 13 |
| 39 | O 5 | −0.0090 −0.0102 0.0147 | 8.14 | 38.771 | 13 |
| 40 | O 5 | −0.0161 −0.0000 −0.0119 | 2.30 | 10.679 | 13 |
| 41 | O 13 | −0.0090 0.0102 0.0147 | 4.80 | 24.139 | 13 |
| 42 | O 13 | −0.0090 −0.0102 0.0147 | 3.71 | 19.600 | 13 |
| 43 | O 13 | −0.0161 −0.0000 −0.0119 | 2.27 | 12.319 | 13 |
| 44 | O 21 | −0.0090 0.0102 0.0147 | 0.65 | 5.534 | 13 |
| 45 | O 21 | −0.0090 −0.0102 0.0147 | 4.41 | 20.403 | 13 |
| 46 | O 21 | −0.0161 −0.0000 −0.0119 | 2.54 | 12.165 | 13 |
| 47 | O 25 | −0.0090 0.0102 0.0147 | 3.87 | 19.132 | 13 |
| 48 | O 33 | −0.0090 0.0102 0.0147 | 1.63 | 8.090 | 13 |
| 49 | O 33 | −0.0090 −0.0102 0.0147 | 1.64 | 7.684 | 13 |
| 50 | O 33 | −0.0161 −0.0000 −0.0119 | 6.06 | 30.744 | 13 |
| 51 | O 41 | −0.0090 0.0102 0.0147 | 2.77 | 15.825 | 13 |
| 52 | O 41 | −0.0090 −0.0102 0.0147 | 1.12 | 5.718 | 13 |
| 53 | O 41 | −0.0161 −0.0000 −0.0119 | 3.85 | 18.245 | 13 |
| 54 | O 45 | −0.0090 0.0102 0.0147 | 2.87 | 11.871 | 13 |
| 55 | O 45 | −0.0090 −0.0102 0.0147 | 2.26 | 12.207 | 13 |
| 56 | O 45 | −0.0161 −0.0000 −0.0119 | 1.97 | 11.318 | 13 |
| 57 | Ca 61 | −0.0090 0.0102 0.0147 | 1.38 | 8.023 | 13 |
| 58 | Ti 65 | −0.0090 0.0102 0.0147 | 4.76 | 22.912 | 13 |
| 59 | Ti 65 | −0.0090 −0.0102 0.0147 | 4.21 | 21.472 | 13 |
| 60 | Ti 65 | −0.0161 −0.0000 −0.0119 | 3.39 | 19.234 | 13 |
| 61 | V 73 | −0.0090 0.0102 0.0147 | 11.83 | 60.229 | 13 |
| 62 | V 73 | −0.0090 −0.0102 0.0147 | 9.74 | 50.216 | 13 |
| 63 | V 73 | −0.0161 −0.0000 −0.0119 | 8.49 | 42.757 | 13 |
| 64 | V 77 | −0.0090 0.0102 0.0147 | 8.66 | 44.426 | 13 |
| 65 | V 77 | −0.0090 −0.0102 0.0147 | 9.12 | 45.652 | 13 |
| 66 | V 77 | −0.0161 −0.0000 −0.0119 | 10.86 | 54.303 | 13 |
| 67 | O 25 | −0.0161 −0.0000 −0.0119 | 2.10 | 10.496 | 13 |
| 68 | Ca 61 | −0.0161 −0.0000 −0.0119 | 1.38 | 6.912 | 13 |

## The run that the report quotes

```
DAV:   7    -0.101767951158E+04    0.14590E-02   -0.89107E-03  1640   0.812E-01    0.256E-01
DAV:   8    -0.101767918689E+04    0.32470E-03   -0.47321E-03  1664   0.316E-01    0.975E-02
DAV:   9    -0.101767926477E+04   -0.77880E-04   -0.12222E-03  1672   0.191E-01    0.714E-02
DAV:  10    -0.101767928401E+04   -0.19242E-04   -0.31217E-04  1456   0.757E-02    0.466E-02
DAV:  11    -0.101767928465E+04   -0.64235E-06   -0.12720E-04  1344   0.600E-02    0.236E-02
DAV:  12    -0.101767928396E+04    0.68755E-06   -0.55562E-05  1296   0.412E-02    0.106E-02
DAV:  13    -0.101767928363E+04    0.33807E-06   -0.23539E-05  1072   0.246E-02
   1 F= -.10176793E+04 E0= -.10176793E+04  d E =-.118648E-19
```

```
  FREE ENERGIE OF THE ION-ELECTRON SYSTEM (eV)
  ---------------------------------------------------
  free  energy   TOTEN  =     -1017.67928363 eV

  energy  without entropy=    -1017.67928363  energy(sigma->0) =    -1017.67928363
 POSITION                                       TOTAL-FORCE (eV/Angst)
 -----------------------------------------------------------------------------------
      7.67603     -3.69543     -3.89968        -0.010322     -0.037962      0.006103
      7.67603      1.64467     -3.89968        -0.019519     -0.020755     -0.011704
     10.51448     -1.02538      3.82579        -0.012445     -0.026477     -0.003880
     15.23983     -1.02538     -3.90592        -0.013586     -0.029254     -0.003938
     18.28166      0.27111     -8.18446         0.019032      0.011528     -0.010103
     13.55630      0.27111     -0.45275         0.020354      0.008379     -0.008591
     10.71786      2.94115     -8.17821         0.019067      0.010630     -0.013983
     10.71786     -2.39894     -8.17821         0.034807      0.016338     -0.022319
      1.57130      0.27111      0.44026        -0.019768      0.011972      0.014316
      6.29666      0.27111     -7.29144        -0.018934      0.010868      0.012930
      9.13510     -2.39894      0.43402        -0.019036      0.009777      0.013810
      9.13510      2.94115      0.43402        -0.225130      0.230219      0.748969
      8.55834     -2.78545     -6.41665        -0.003286     -0.010789     -0.006365
      8.55834      2.55465     -6.41665        -0.012383     -0.009702     -0.002935
     11.39679     -0.11540      1.30881        -0.018612     -0.007905      0.001785
     16.12214     -0.11540     -6.42289        -0.023050     -0.014743     -0.003362
     12.17692     -3.69542     -3.84452         0.012238     -0.030206     -0.004254
     12.17692      1.64467     -3.84452         0.012643     -0.052712     -0.023484
      4.61312     -1.02537     -3.83828         0.011332     -0.034045     -0.003022
      9.33848     -1.02537    -11.56998         0.012788     -0.028724      0.001189
     12.30350      4.29968     -3.29318        -0.001218      0.066356     -0.014532
     12.30350     -1.04041     -3.29318         0.006193      0.032776      0.006982
      9.46506      1.62963    -11.01864         0.004046      0.037090      0.007776
      4.73970      1.62963     -3.28693         0.001964      0.044402      0.004010
      9.92648     -5.16337     -3.87210        -0.011990     -0.003825      0.006828
      9.92648      0.17673     -3.87210         0.008818     -0.011762     -0.013069
      2.36268     -2.49332     -3.86585         0.002593     -0.003055     -0.001799
      7.08803     -2.49332    -11.59756        -0.003339     -0.002008      0.000749
     11.29462      2.55465     -1.32755        -0.125794      0.023058      0.031006
     11.29462     -2.78545     -1.32755         0.011848     -0.011386      0.002374
      8.45617     -0.11540     -9.05301         0.015645     -0.010240      0.000513
      3.73082     -0.11540     -1.32130         0.010765     -0.009879      0.003442
      5.79511     -2.73370     -5.68854        -0.004657      0.004504     -0.008048
      5.79511      2.60640     -5.68854        -0.007392      0.005515     -0.008016
      8.63355     -0.06365      2.03692        -0.004487      0.010586     -0.012185
     13.35891     -0.06365     -5.69478        -0.003779     -0.006007     -0.023183
     14.05785      2.60640     -2.05566         0.032130      0.002677      0.011884
     14.05785     -2.73370     -2.05566         0.007963      0.004676      0.007547
     11.21941     -0.06365     -9.78112         0.013225      0.001947      0.013924
      6.49405     -0.06365     -2.04941        -0.007269      0.003260      0.005870
     11.09951      3.74264     -5.71776         0.000479      0.018766      0.014515
     11.09951     -1.59745     -5.71776         0.005828      0.005710      0.004617
      8.26106      1.07260    -13.44322         0.000281      0.015398      0.015702
      3.53571      1.07260     -5.71151         0.001718      0.019171      0.017995
     13.56084      0.96382     -9.12372        -0.011015     -0.047617     -0.013459
      8.83548      0.96382     -1.39202         0.018047      0.133954      0.062648
      5.99704      3.63387     -9.11748        -0.005089     -0.030115     -0.015424
      5.99704     -1.70623     -9.11748        -0.007894     -0.033382     -0.016664
      7.54946      4.29968     -4.45102         0.000654      0.050065      0.004256
      7.54946     -1.04041     -4.45102        -0.008554      0.027594     -0.015997
     15.11326      1.62963     -4.45726        -0.003895      0.031103     -0.013029
     10.38790      1.62963      3.27444        -0.004608      0.045353     -0.010302
      8.75345      3.74264     -2.02644        -0.061003      0.090476      0.034017
      8.75345     -1.59745     -2.02644         0.002227      0.002977     -0.011270
     16.31725      1.07260     -2.03269         0.000805      0.014939     -0.016204
     11.59189      1.07260      5.69902        -0.002748      0.019723     -0.018489
      6.29212      0.96383      1.37953         0.007798     -0.022427      0.010314
     11.01748      0.96383     -6.35218         0.010555     -0.037276      0.008834
     13.85592     -1.70622      1.37328         0.008166     -0.034325      0.015975
     13.85592      3.63387      1.37328         0.005999     -0.029314      0.016081
      4.72536      2.07606     -7.73171        -0.003916      0.023204     -0.004290
      4.72536     -3.26403     -7.73171         0.000019      0.022422     -0.000096
     12.28916     -0.59398     -7.73795        -0.056194      0.085882      0.008986
      7.56380     -0.59398     -0.00624         0.005658      0.021629     -0.010894
      6.80475      0.04051      3.06730        -0.005598     -0.033013      0.003097
     11.53011      0.04051     -4.66440        -0.032003      0.017630      0.014634
      3.96631     -2.62954     -4.65816        -0.018508     -0.008720     -0.015885
      3.96631      2.71056     -4.65816        -0.013413     -0.018236     -0.016699
     13.04821      0.04051    -10.81150         0.010651      0.016416     -0.011235
      8.32285      0.04051     -3.07979         0.046322      0.026216      0.060732
     15.88665      2.71056     -3.08604         0.005943     -0.012640      0.027084
     15.88665     -2.62954     -3.08604         0.020902     -0.015546      0.023585
      9.50270      2.54250     -1.07310         0.455290     -0.588727     -0.947890
      9.51169     -2.80775     -1.08780        -0.009320      0.009089      0.004481
      6.67324     -0.13770     -8.81326        -0.012175     -0.006565      0.008132
      1.94788     -0.13770     -1.08155        -0.008275     -0.012287      0.007259
      7.38003     -2.57574     -5.12678        -0.004051      0.022085      0.012943
      7.38003      2.76435     -5.12678         0.003885     -0.003129      0.013894
     10.21848      0.09430      2.59868         0.005737     -0.003614      0.013473
     14.94384      0.09430     -5.13302         0.007917      0.029431      0.024306
     10.34127     -2.80775     -6.65640        -0.008911     -0.014222      0.008105
     10.34127      2.53235     -6.65640         0.008826     -0.006948     -0.004986
     13.17972     -0.13770      1.06906         0.011875     -0.006849     -0.014778
     17.90507     -0.13770     -6.66264         0.020126     -0.009860     -0.012846
     12.47292      2.76435     -2.61742        -0.077209     -0.001683      0.054754
     12.47292     -2.57575     -2.61742        -0.002772      0.018154     -0.006997
      9.63448      0.09430    -10.34288        -0.006966      0.014128     -0.010699
      4.90912      0.09430     -2.61117         0.006960      0.009857     -0.005520
 -----------------------------------------------------------------------------------
    total drift:                                0.000082      0.010053     -0.001062
```

## Frequencies at the wave vectors that the supercell holds, in THz

(0.000, 0.500, 0.500): 1.50 1.98 2.19 2.25 2.58 2.94 3.26 3.40 3.72 4.04 4.20 4.75 4.79 4.87 5.00 5.24 5.46 6.09 6.39 6.82 6.94 6.97 7.20 7.27 7.36 7.50 7.70 7.79 7.99 8.49 8.75 9.49 9.60 9.87 10.10 10.16 10.57 11.05 11.22 11.57 11.60 12.04 12.27 12.47 12.56 12.57 13.08 13.85 14.87 16.94 16.94 19.75 21.72 21.95 22.10 22.71 22.78 24.60 26.32 27.00 28.10 28.70 29.45 30.08 30.48 30.77

(0.500, 0.000, 0.500): 2.18 2.27 2.61 2.71 2.87 3.29 3.40 3.76 3.88 4.45 4.67 4.74 5.11 5.36 5.45 5.60 5.90 6.22 6.46 6.68 7.05 7.18 7.27 7.33 7.53 7.76 7.95 8.14 8.27 8.40 8.88 9.05 9.27 9.53 9.78 10.05 10.15 10.48 10.86 11.39 11.55 11.57 12.03 12.19 12.34 12.58 13.05 13.47 14.43 16.84 16.87 19.97 21.11 21.25 23.11 23.23 24.62 24.73 26.00 26.85 28.53 28.65 29.65 29.86 30.24 30.94

Further known sources of error: the phonons' missing dipole–dipole term.
